# A search for hops corrected by DFT for S6: PtPb3Cl10

Its self-consistent runs
| Program | Functional | Cutoff (eV) | Cell | Å³/atom | k-points | Energy (eV) | Pressure (GPa) | Largest force (eV/Å) |
| --- | --- | --- | --- | --- | --- | --- | --- | --- |
| VASP | r2scan+rvv10 (charge -2) | 600 | Pb11Pt4Cl40 | 27.085 | 1 | −1102.79147 | 2.118 | 0.2004 |
| VASP | r2scan+rvv10 (charge -2) | 600 | Pb11Pt4Cl40 | 27.085 | 1 | −1102.83444 | 1.878 | 0.0321 |
| VASP | r2scan+rvv10 (charge -2) | 600 | Pb11Pt4Cl40 | 27.085 | 1 | −1102.69741 | 2.021 | 0.1969 |
| VASP | r2scan+rvv10 (charge -2) | 600 | Pb11Pt4Cl40 | 27.085 | 1 | −1102.74384 | 1.759 | 0.0291 |
| VASP | r2scan+rvv10 (charge -2) | 600 | Pb11Pt4Cl40 | 27.085 | 1 | −1101.80205 | 2.259 | 0.1834 |
| VASP | r2scan+rvv10 (charge -2) | 600 | Pb11Pt4Cl40 | 27.085 | 1 | −1101.85025 | 2.083 | 0.0405 |
| VASP | r2scan+rvv10 (charge -2) | 600 | Pb11Pt4Cl40 | 27.085 | 1 | −1101.81541 | 2.311 | 0.2713 |
| VASP | r2scan+rvv10 (charge -2) | 600 | Pb11Pt4Cl40 | 27.085 | 1 | −1101.86673 | 2.033 | 0.0394 |
| VASP | r2scan+rvv10 (charge -2) | 600 | Pb11Pt4Cl40 | 27.085 | 1 | −1101.96305 | 2.224 | 0.2333 |
| VASP | r2scan+rvv10 (charge -2) | 600 | Pb11Pt4Cl40 | 27.085 | 1 | −1102.04371 | 2.068 | 0.0456 |
| VASP | r2scan+rvv10 (charge -2) | 600 | Pb11Pt4Cl40 | 27.085 | 1 | −1101.76639 | 2.376 | 0.2048 |
| VASP | r2scan+rvv10 (charge -2) | 600 | Pb11Pt4Cl40 | 27.085 | 1 | −1101.82658 | 2.155 | 0.0338 |
| VASP | r2scan+rvv10 (charge -2) | 600 | Pb11Pt4Cl40 | 27.085 | 1 | −1101.85615 | 2.258 | 0.1794 |
| VASP | r2scan+rvv10 (charge -2) | 600 | Pb11Pt4Cl40 | 27.085 | 1 | −1101.90303 | 2.062 | 0.0481 |
